# A search for the full decomposition for F1-1: KRb4Mg9Au4H27

Its self-consistent runs, the preliminary ones and those for corrections included. Energies and band edges depend on the cutoff and k-points, and different programs and functionals share no zero
| Program | Functional | Cutoff (eV) | Cell | Å³/atom | k-points | Energy (eV) | Pressure (GPa) | Largest force (eV/Å) |
| --- | --- | --- | --- | --- | --- | --- | --- | --- |
| VASP | r2scan+rvv10 (spin) | 500 | H2 | 11.780 | 30 | −6.81535 |  | 0.0908 |
| VASP | r2scan+rvv10 | 600 | H2 | 12.342 | 18 | −6.82594 | −0.005 | 0.0026 |
| VASP | r2scan+rvv10 | 600 | H2 | 92.853 | 18 | −6.81724 | 0.263 | 0.1970 |
| VASP | r2scan+rvv10 | 600 | H2 | 9.977 | 6 | −6.82717 | 0.030 | 0.0176 |
| VASP | r2scan+rvv10 | 600 | H2 | 13.197 | 22 | −6.82567 | −0.000 | 0.0004 |
| VASP | r2scan+rvv10 | 600 | H2 | 12.290 | 18 | −6.82590 | 0.002 | 0.0013 |
| VASP | r2scan+rvv10 | 600 | H2 | 12.290 | 75 | −6.82583 | −0.182 | 0.0012 |
| VASP | r2scan+rvv10 (spin) | 500 | Mg1Au1 | 17.612 | 14 | −54.60433 |  | 0.0000 |
| VASP | r2scan+rvv10 (spin) | 600 | Mg1Au1 | 17.209 | 28 | −54.67488 | 0.118 | 0.0000 |
| VASP | r2scan+rvv10 (spin) | 500 | Mg1Au1 | 17.209 | 55 | −54.64810 |  | 0.0000 |
| VASP | r2scan+rvv10 | 500 | Mg1Au1 | 17.209 | 55 | −54.64810 |  | 0.0000 |
| VASP | r2scan+rvv10 | 600 | Mg1Au1 | 17.209 | 140 | −54.65302 | −0.029 | 0.0000 |
| VASP | r2scan+rvv10 (spin) | 500 | K1Mg1H3 | 12.686 | 10 | −24.31596 |  | 0.0000 |
| VASP | r2scan+rvv10 | 600 | K1Mg1H3 | 12.540 | 8 | −24.32806 | −0.004 | 0.0000 |
| VASP | r2scan+rvv10 | 600 | K1Mg1H3 | 12.540 | 28 | −24.33015 | −0.107 | 0.0000 |
| VASP | r2scan+rvv10 (spin) | 500 | Rb6Mg6H18 | 14.279 | 6 | −191.49130 |  | 0.0812 |
| VASP | r2scan+rvv10 | 600 | Rb6Mg6H18 | 14.048 | 6 | −191.57489 | −0.003 | 0.0031 |
| VASP | r2scan+rvv10 | 600 | Rb6Mg6H18 | 14.048 | 10 | −191.57690 | −0.068 | 0.0026 |
| VASP | r2scan+rvv10 (spin) | 500 | Mg8Au4 | 19.078 | 10 | −235.80085 |  | 0.0368 |
| VASP | r2scan+rvv10 | 600 | Mg8Au4 | 18.468 | 12 | −235.89291 | 0.110 | 0.0113 |
| VASP | r2scan+rvv10 (spin) | 500 | Mg8Au4 | 18.468 | 30 | −235.80810 |  | 0.0797 |
| VASP | r2scan+rvv10 | 500 | Mg8Au4 | 18.468 | 30 | −235.80810 |  | 0.0795 |
| VASP | r2scan+rvv10 | 600 | Mg8Au4 | 18.468 | 48 | −235.87916 | 0.084 | 0.0705 |
| VASP | r2scan+rvv10 | 600 | Mg8Au4 | 18.639 | 48 | −235.92420 | 0.019 | 0.0107 |
| VASP | r2scan+rvv10 (spin) | 500 | Mg18Au6 | 19.756 | 6 | −379.07135 |  | 0.0812 |
| VASP | r2scan+rvv10 | 600 | Mg18Au6 | 19.578 | 6 | −379.12274 | 0.082 | 0.0050 |
| VASP | r2scan+rvv10 | 600 | Mg18Au6 | 19.578 | 15 | −379.03018 | 0.135 | 0.0545 |
